# A search for the whole electrode reaction for S3: Cs3ReS3F

Its self-consistent runs, the preliminary ones and those for corrections included. Energies and band edges depend on the cutoff and k-points, and different programs and functionals share no zero
| Program | Functional | Cutoff (eV) | Cell | Å³/atom | k-points | Energy (eV) | Pressure (GPa) | Largest force (eV/Å) |
| --- | --- | --- | --- | --- | --- | --- | --- | --- |
| VASP | r2scan+rvv10 (spin) | 500 | Cs1F1 | 27.188 | 10 | −34.88713 |  | 0.0000 |
| VASP | r2scan+rvv10 | 600 | Cs1F1 | 26.352 | 8 | −34.88631 | 0.009 | 0.0000 |
| VASP | r2scan+rvv10 | 600 | Cs1F1 | 26.352 | 20 | −34.88631 | 0.047 | 0.0000 |
| VASP | r2scan+rvv10 (spin) | 500 | Cs4S4 | 35.303 | 9 | −145.53851 |  | 0.0301 |
| VASP | r2scan+rvv10 | 600 | Cs4S4 | 33.747 | 6 | −145.56641 | 0.004 | 0.0045 |
| VASP | r2scan+rvv10 | 600 | Cs4S4 | 33.747 | 24 | −145.56533 | 0.035 | 0.0080 |
| VASP | r2scan+rvv10 (spin) | 500 | Cs10Re6S14 | 31.865 | 6 | −727.60148 |  | 0.3788 |
| VASP | r2scan+rvv10 | 600 | Cs10Re6S14 | 30.495 | 3 | −727.82305 | −0.036 | 0.0174 |
| VASP | r2scan+rvv10 | 600 | Cs10Re6S14 | 30.495 | 14 | −727.82356 | 0.014 | 0.0444 |
| VASP | r2scan+rvv10 (spin) | 500 | Cs8Re4S16 | 33.968 | 5 | −578.44146 |  | 0.2283 |
| VASP | r2scan+rvv10 (spin) | 600 | Cs8Re4S16 | 32.121 | 6 | −578.66062 | 0.014 | 0.0132 |
| VASP | r2scan+rvv10 | 500 | Cs8Re4S16 | 32.121 | 12 | −578.18817 |  | 0.0853 |
| VASP | r2scan+rvv10 (spin) | 500 | Cs8Re4S16 | 32.121 | 12 | −578.61708 |  | 0.0150 |
| VASP | r2scan+rvv10 (spin) | 500 | Cs8Re4S16 | 32.121 | 12 | −578.54553 |  | 0.0305 |
| VASP | r2scan+rvv10 (spin) | 500 | Cs8Re4S16 | 32.121 | 12 | −578.54071 |  | 0.0310 |
| VASP | r2scan+rvv10 (spin) | 500 | Cs8Re4S16 | 32.121 | 12 | −578.52945 |  | 0.0327 |
| VASP | r2scan+rvv10 (spin) | 600 | Cs8Re4S16 | 32.121 | 18 | −578.65386 | 0.065 | 0.0159 |
| VASP | r2scan+rvv10 (spin) | 500 | Cs2S2 | 43.196 | 11 | −72.72184 |  | 0.0290 |
| VASP | r2scan+rvv10 | 600 | Cs2S2 | 41.530 | 8 | −72.73370 | 0.013 | 0.0048 |
| VASP | r2scan+rvv10 | 600 | Cs2S2 | 41.530 | 30 | −72.73463 | 0.031 | 0.0054 |
| VASP | r2scan+rvv10 (spin) | 500 | Li1F1 | 8.176 | 20 | −13.27824 |  | 0.0000 |
| VASP | r2scan+rvv10 | 600 | Li1F1 | 7.865 | 16 | −13.28396 | 0.098 | 0.0000 |
| VASP | r2scan+rvv10 | 600 | Li1F1 | 7.865 | 56 | −13.28395 | −0.220 | 0.0000 |
| VASP | r2scan+rvv10 (spin) | 500 | Li2S1 | 15.193 | 10 | −20.48585 |  | 0.0000 |
| VASP | r2scan+rvv10 | 600 | Li2S1 | 15.218 | 8 | −20.48852 | 0.004 | 0.0000 |
| VASP | r2scan+rvv10 | 600 | Li2S1 | 15.218 | 22 | −20.49586 | −0.152 | 0.0000 |
| VASP | r2scan+rvv10 (spin) | 500 | Cs1 | 122.477 | 7 | −26.31338 |  | 0.0000 |
| VASP | r2scan+rvv10 | 600 | Cs1 | 118.096 | 16 | −26.23543 | −0.000 | 0.0000 |
| VASP | r2scan+rvv10 | 600 | Cs1 | 118.096 | 47 | −26.24670 | −0.007 | 0.0000 |
| VASP | r2scan+rvv10 (spin) | 500 | Re2 | 14.729 | 24 | −107.68761 |  | 0.0000 |
| VASP | r2scan+rvv10 | 600 | Re2 | 14.607 | 64 | −107.72536 | 0.413 | 0.0000 |
| VASP | r2scan+rvv10 (spin) | 500 | Re2 | 14.607 | 120 | −107.70742 |  | 0.0000 |
| VASP | r2scan+rvv10 | 500 | Re2 | 14.607 | 120 | −107.70742 |  | 0.0000 |
| VASP | r2scan+rvv10 | 600 | Re2 | 14.607 | 280 | −107.72741 | 0.114 | 0.0000 |
